# HSE06 under pressure for F2-1: Al3Co2Cu9B2P2Cl36

Its self-consistent runs, the preliminary ones and those for corrections included. Energies and band edges depend on the cutoff and k-points, and different programs and functionals share no zero. A gap that is reported also takes in k-points off these meshes
| Program | Functional | Cutoff (eV) | Cell | Å³/atom | k-points | Energy (eV) | Band edges on its mesh (eV) | Pressure (GPa) | Largest force (eV/Å) |
| --- | --- | --- | --- | --- | --- | --- | --- | --- | --- |
| Our DFT code | r2scan+rvv10 (spin) | 500 | Cu9Co2Al3B2P2Cl36 | 23.240 | 19 | −112420.25213 | 4.2535 5.1596 | 0.020 | 0.0011 |
| Our DFT code | r2scan+rvv10 (spin) | 500 | Cu9Co2Al3B2P2Cl36 | 23.473 | 19 | −112420.24212 | 4.1658 5.0497 | −0.140 | 0.0016 |
| Our DFT code | r2scan+rvv10 (spin) | 500 | Cu9Co2Al3B2P2Cl36 | 23.473 | 19 | −112420.24577 | 4.1527 5.0487 | −0.113 | 0.0022 |
| Our DFT code | r2scan+rvv10 (spin) | 500 | Cu9Co2Al3B2P2Cl36 | 23.473 | 19 | −112420.24410 | 4.1648 5.0447 | −0.122 | 0.0016 |
| Our DFT code | r2scan+rvv10 (spin) | 500 | Cu9Co2Al3B2P2Cl36 | 23.240 | 19 | −112420.24485 | 4.2542 5.1654 | 0.041 | 0.0012 |
| Our DFT code | r2scan+rvv10 (spin) | 500 | Cu9Co2Al3B2P2Cl36 | 23.240 | 19 | −112420.24614 | 4.2508 5.1601 | 0.028 | 0.0023 |
| Our DFT code | r2scan+rvv10 (spin) | 500 | Cu9Co2Al3B2P2Cl36 | 23.240 | 19 | −112420.24656 | 4.2586 5.1608 | 0.020 | 0.0024 |
| Our DFT code | r2scan+rvv10 (spin) | 500 | Cu9Co2Al3B2P2Cl36 | 22.780 | 19 | −112420.22502 | 4.4456 5.3862 | 0.341 | 0.0019 |
| Our DFT code | r2scan+rvv10 (spin) | 500 | Cu9Co2Al3B2P2Cl36 | 23.709 | 19 | −112420.23312 | 4.0682 4.9372 | −0.252 | 0.0018 |
| Our DFT code | hse06 (spin) | 500 | Cu9Co2Al3B2P2Cl36 | 23.240 | 3 | −112239.70278 | 3.2284 5.5846 |  |  |
| Our DFT code | r2scan+rvv10 (spin) | 500 | Cu9Co2Al3B2P2Cl36 | 22.780 | 19 | −112420.22502 | 4.4456 5.3862 |  |  |
| Our DFT code | r2scan+rvv10 (spin) | 500 | Cu9Co2Al3B2P2Cl36 | 23.240 | 19 | −112420.25213 | 4.2535 5.1596 |  |  |
| Our DFT code | r2scan+rvv10 (spin) | 500 | Cu9Co2Al3B2P2Cl36 | 23.709 | 19 | −112420.23312 | 4.0682 4.9372 |  |  |
| Our DFT code | hse06 (spin) | 500 | Cu9Co2Al3B2P2Cl36 | 22.780 | 3 | −112239.38484 | 3.4255 5.7941 |  |  |
| Our DFT code | hse06 (spin) | 500 | Cu9Co2Al3B2P2Cl36 | 23.240 | 3 | −112239.69888 | 3.2261 5.5675 |  |  |
| Our DFT code | hse06 (spin) | 500 | Cu9Co2Al3B2P2Cl36 | 23.709 | 3 | −112239.96162 | 3.0327 5.3454 |  |  |
